# Thermal conductivity of the lattice: NaZn2AsSe, polymorph F3-6

The DFT runs are in VASP (r²SCAN+rVV10).

The nominal charges in NaZn2AsSe are Na +1, Zn +2, As -3 and Se -2.

Thermal conductivity of the lattice of polymorph F3-6, from three-phonon and isotope scattering in the learned potential (phono3py, relaxation times, with the terms between branches)
| T (K) | Mean over directions (W/(m K)) | Share from coherence between branches |
| --- | --- | --- |
| 100 | 6.76 | 2% |
| 200 | 3.42 | 7% |
| 300 | 2.39 | 10% |
| 600 | 1.35 | 20% |
| 900 | 1.00 | 28% |

At 300 K, in W/(m K)
| Mean | Error bar | Along a | Along b | Along c | Mean with 30 nm grains |
| --- | --- | --- | --- | --- | --- |
| 2.4 | ±0.3 | 3.16 | 3.16 | 0.852 | 1.81 |

Sources of the error bar of F3-6, added in quadrature
| Source | Arithmetic | Change (W/(m K)) |
| --- | --- | --- |
| Mesh | 2.473 − 2.388 | 0.085 |
| Range of the constants | 2.527 − 2.473 | 0.054 |
| The potential against DFT, in the particle part | 2.140 × (1.01²/1.05^3.5 − 1) | −0.300 |
| The potential against DFT, in the coherence | 0.248 × (1/√1.05 − 1) | −0.006 |

Diffusivity κ/C and effusivity √(κC) of F3-6, from the mean conductivity and the harmonic heat capacity
| T (K) | κ (W/(m K)) | C (MJ/(m³ K)) | Diffusivity (mm²/s) | Effusivity (W √s/(m² K)) |
| --- | --- | --- | --- | --- |
| 100 | 6.76 | 1.35 | 5.00 | 3020 |
| 300 | 2.39 | 1.85 | 1.29 | 2100 |
| 600 | 1.35 | 1.92 | 0.705 | 1610 |

The modes of F3-6 at 300 K, with medians weighted by the heat carried as particles
| Median frequency (THz) | Speed (km/s) | Lifetime (ps) | Mean free path (nm) |
| --- | --- | --- | --- |
| 2.0 | 1.84 | 5.1 | 9.0 |

Anharmonicity of F3-6
| T (K) | Width ÷ frequency, capped at 100%, mean by heat capacity | Heat capacity in overdamped modes | Anharmonic share of the rms force |
| --- | --- | --- | --- |
| 100 | 0.7% | 0.0% | 17% |
| 300 | 2.3% | 0.0% | 27% |
| 600 | 4.6% | 0.0% | 38% |

The potential's forces over r²SCAN+rVV10's, in a shaken cell of F3-6
| Part | Ratio | Rms miss |
| --- | --- | --- |
| Harmonic | 1.05 | 5% |
| Anharmonic | 1.01 | 3% |

Limits and warnings
The bar is the mean's alone, and covers the mesh and the range of the third-order constants, and the potential's difference from DFT. It doesn't cover the harmonic supercell's size, four-phonon scattering, the shift of frequencies with temperature or defects, which may matter more.
For Se in F3-6 43% of the rms force isn't harmonic at 600 K, so that element's motion is rough from there.
No separate long-range electric term is added to the phonons, so the splitting of longitudinal from transverse optical modes is missing at Γ and rough near it.
The values are for a perfect crystal, and assume that the phase survives at each temperature.

Wall time and hardware
The test of anharmonicity, the third-order constants and phono3py's three runs, in the learned potential, for F3-6 (20 atoms in the cell): 547 s on one H100 and 20 CPU cores, both shared with up to five other calculations.
Three self-consistent points with forces in r²SCAN+rVV10 (VASP, without symmetry), for F3-6 (20 atoms in the cell): 16 min on 16 CPU cores.




Further known sources of error: the mesh of k-points or wave vectors.